# Carrier masses: K2CrPdO5, polymorph S10

The nominal charges in K2CrPdO5 are K +1, Cr +6, Pd +2 and O -2.

Band edges (VASP, r²SCAN without spin–orbit coupling; interpolated by BoltzTraP2)
| State | Share that it stands for at 300 K | k-points | Valence top (eV) | Conduction bottom (eV) | Gap (eV) | Fit's miss at held-out points (meV) |
| --- | --- | --- | --- | --- | --- | --- |
| S10 | 1.00 | 232 | 3.219 | 3.696 | 0.477 | 0.7 |

Effective masses at 300 K and a net doping of 10¹⁷ per cm³, in mₑ (BoltzTraP2; the conductivity mass is the harmonic mean of three perpendicular axes; k and [u v w], a lattice direction within 8°, refer to the cell that was run, which may be oblique and unlike the conventional one, and directions in round brackets are Cartesian in its frame; ± is the largest change with a tenth of the k-points left out)
| State | Carriers | Edge's character in the run that relaxed the cell | Edge at k | Valleys there, with spin | Band's width (eV) | Conductivity mass | Lightest | Heaviest | Density-of-states mass |
| --- | --- | --- | --- | --- | --- | --- | --- | --- | --- |
| S10 | holes | Pd d 82%, O p 16% | (0, 0, 0.5) | 2 | 0.69 | 1.48 ± 0.01 | 0.49 along [1 0 0] | over 30 along [0 −1 1] | 5.0 |
| S10 | electrons | Cr d 56%, O p 26%, Pd d 13% | (0.375, 0.333, −0.25), in a valley that is flat to 10 meV as far as (0.5, 0.5, 0) | 2 | 0.05 | 24.6 ± 0.7 | 13 along [0 0 1] | over 30 along [−1 2 0] | 13 |

The undoped crystal, with the gap for atoms at rest widened by 1.57 eV, as the dielectric-dependent hybrid of r²SCAN widens it
| State | T (K) | Gap (eV) | N_c (per cm³) | N_v (per cm³) | Carriers of each kind (per cm³) |
| --- | --- | --- | --- | --- | --- |
| S10 | 300 | 2.05 | 1.2×10²¹ | 2.8×10²⁰ | 3700 |
| S10 | 600 | 2.05 | 2.3×10²¹ | 4.0×10²⁰ | 2.5×10¹² |
| S10 | 900 | 2.05 | 3.1×10²¹ | 5.1×10²⁰ | 2.3×10¹⁵ |

No mobility from the Boltzmann equation
For holes: It would need the static permittivity and the elastic constants of this cell from DFT.
For electrons: The electrons' conductivity mass is over 3 electron masses, so they would go only about an atomic spacing between collisions, and band transport doesn't describe them.

Wall time and hardware
VASP, r²SCAN, the density and the bands at 232 k-points, with their fit; 36 atoms; 11436 s on 16 CPUs (AMD EPYC)
BoltzTraP2, four fits of the bands with their transport sums; 36 atoms; 14 s on 4 CPUs (AMD EPYC)
BoltzTraP2, one fit with the sums for the Hall factor; 36 atoms; 9 s on 16 CPUs (AMD EPYC)
